# The study of a defect in HSE06 for F3-1: K2AgPb3AuO6

Its self-consistent runs, the preliminary ones and those for corrections included. Energies and band edges depend on the cutoff and k-points, and different programs and functionals share no zero. A gap that is reported also takes in k-points off these meshes
| Program | Functional | Cutoff (eV) | Cell | Å³/atom | k-points | Energy (eV) | Band edges on its mesh (eV) | Pressure (GPa) | Largest force (eV/Å) |
| --- | --- | --- | --- | --- | --- | --- | --- | --- | --- |
| Our DFT code | r2scan+rvv10 | 500 | K2Ag1Pb3Au1O6 | 18.179 | 26 | −63006.81158 | 8.1267 10.0536 | −0.274 | 0.0515 |
| Our DFT code | r2scan+rvv10 | 500 | K2Ag1Pb3Au1O6 | 18.119 | 26 | −63006.81247 | 8.1771 10.1102 | −0.002 | 0.0065 |
| Our DFT code | r2scan+rvv10 | 500 | K2Ag1Pb3Au1O6 | 18.119 | 106 | −63006.81270 | 8.1740 9.9887 | −0.003 | 0.0065 |
| Our DFT code | r2scan (the frozen core as stored) | 500 | K2Ag1Pb3Au1O6 | 18.119 | 26 | −63024.59320 | 8.2042 10.1687 | 1.246 | 0.0153 |
| Our DFT code | r2scan (the frozen core as stored) | 500 | K2Ag1Pb3Au1O6 | 18.119 | 106 | −63024.59342 | 8.2012 10.0520 | 1.245 | 0.0152 |
| Our DFT code | r2scan (the frozen core as stored) | 500 | K2Ag1Pb3Au1O6 | 18.119 | 106 | −63024.59342 | 8.2012 10.0520 |  |  |
| Our DFT code | hse06 (the frozen core as stored) | 500 | K2Ag1Pb3Au1O6 | 18.119 | 26 | −62952.90800 | 7.7302 10.4049 |  |  |
| Our DFT code | r2scan (the frozen core as stored) | 500 | K2Ag1Pb3Au1O6 | 18.119 | 51 | −63024.59341 | 8.1769 9.9754 | 1.245 | 0.0152 |
| VASP | r2scan | 420 | K2Ag1Pb3Au1O6 | 18.119 | 51 | −302.36830 |  | 0.752 | 0.0901 |
| VASP | r2scan+rvv10 | 420 | K2Ag1Pb3Au1O6 | 18.119 | 51 | −299.03788 |  | −0.327 | 0.1062 |
| Our DFT code | r2scan | 500 | K2Ag1Pb3Au1O6 | 18.119 | 26 | −63024.61346 | 8.2035 10.1681 | 1.235 | 0.0190 |
| Our DFT code | r2scan | 500 | K2Ag1Pb3Au1O6 | 18.119 | 106 | −63024.61368 | 8.2004 10.0513 | 1.234 | 0.0189 |
| Our DFT code | r2scan | 500 | K2Ag1Pb3Au1O6 | 18.119 | 26 | −63024.61346 | 8.2035 10.1681 |  |  |
| Our DFT code | r2scan | 500 | K2Ag1Pb3Au1O6 | 18.119 | 36 | −63024.61353 | 8.2177 9.9746 |  |  |

Its other runs
| Program | Run | Functional | Cutoff or basis | Atoms | k-mesh | Charge | Energy (eV) | Levels round the gap (eV) |
| --- | --- | --- | --- | --- | --- | --- | --- | --- |
| VASP | supercell | pbesol | 300 eV | 52 | one point |  | −260.98783 | 2.068 2.160 3.842 3.899 |
| VASP | supercell | pbesol | 300 eV | 51 | one point | -1 | −255.37957 | 2.042 2.110 3.792 3.839 |
| VASP | supercell | pbesol | 300 eV | 51 | one point | -1 | −255.37990 | 2.044 2.111 3.791 3.838 |
| VASP | supercell | pbesol | 300 eV | 51 | one point | -1 | −255.38038 | 2.043 2.110 3.791 3.838 |
| VASP | supercell | pbesol | 300 eV | 51 | one point | -1 | −255.23938 | 2.030 2.098 3.825 3.861 |
| VASP | supercell | pbesol | 300 eV | 51 | one point | -1 | −255.37994 | 2.044 2.110 3.789 3.838 |
| VASP | supercell | pbesol | 300 eV | 51 | one point | -1 | −255.38041 | 2.043 2.110 3.791 3.838 |
| VASP | supercell | pbesol | 300 eV | 51 | one point | +1 | −259.46472 | 1.881 1.950 2.002 3.760 |
| VASP | supercell | pbesol | 300 eV | 51 | one point | +1 | −259.46348 | 1.882 1.954 2.002 3.759 |
| VASP | supercell | pbesol | 300 eV | 51 | one point |  | −257.46435 | 1.968 2.002 3.779 3.844; 1.943 2.006 2.068 3.795 |
| VASP | supercell | pbesol | 300 eV | 51 | one point |  | −257.46446 | 1.968 2.004 3.777 3.843; 1.944 2.005 2.071 3.794 |
| VASP | supercell | r2scan+rvv10 | 420 eV | 52 | one point |  | −1196.12393 | 2.622 2.762 4.878 4.880 |
| VASP | supercell | r2scan+rvv10 | 420 eV | 51 | one point | -1 | −1184.75508 | 2.589 2.704 4.800 4.827 |
| VASP | supercell distorted for a carrier | pbesol | 300 eV | 51 | one point | -1 | −255.18173 | 2.048 2.148 3.782 3.879 |
| VASP | supercell distorted for a carrier | pbesol | 300 eV | 51 | one point | -1 | −255.12555 | 2.139 2.461 3.780 3.851 |
| VASP | supercell distorted for a carrier | pbesol | 300 eV | 51 | one point | -1 | −255.22337 | 2.083 2.183 3.797 3.851 |
| VASP | supercell distorted for a carrier | pbesol | 300 eV | 51 | one point | -1 | −255.11963 | 2.135 2.465 3.776 3.853 |
| VASP | supercell distorted for a carrier | r2scan+rvv10 | 420 eV | 51 | one point | -1 | −1184.42617 | 2.746 3.109 4.790 4.829 |
| VASP | supercell | pbesol | 300 eV | 51 | one point | -1 | −255.38033 | 2.043 2.111 3.791 3.838 |
| VASP | supercell | pbesol | 300 eV | 52 | one point |  | −260.98799 | 2.068 2.161 3.841 3.899 |
| VASP | supercell | hse06 | 420 eV | 51 | one point | -1 | −291.59508 | 2.062 2.219 5.087 5.133 |
| VASP | supercell | hse06 | 420 eV | 52 | one point |  | −297.69027 | 2.097 2.276 5.159 5.206 |
| VASP | supercell | hse06 | 420 eV | 51 | one point |  | −293.94981 | 2.057 2.190 5.032 5.149; 2.058 2.202 2.821 5.064 |
